# Optical properties: Np5Ge4F28, polymorph F2

The nominal charges in Np5Ge4F28 are Np +4, Ge +2 and F -1.

Optical properties of Np5Ge4F28 in polymorph F2
Structure: F2-1 (P1), 37 atoms, standing for 100% of the weight at 300 K
That share includes any other orderings that were assigned to it
Spins: collinear, with opposed sublattices, the lowest order found in this cell; U − J: Np 5.3 eV, as calculated in VASP for this composition, chosen within the range tried to match HSE06's gap
Method: independent electrons in r²SCAN+rVV10+U, with no shift
Left out: excitons, local fields (not in the ±; a field response has them), transitions that need a phonon, spin–orbit coupling in the spectrum, bands over 26 eV up, transitions within an open shell
Not converged: absorption just above the edge, and so its onset
No result: HSE06


VASP, diagonal of the static dielectric tensor before the shift (principal values and birefringence use the whole tensor)
     E(ev)        X           Y           Z
    0.000000    2.636589    2.732008    2.579529

Direct transitions in r²SCAN+rVV10+U, with oscillator strengths f along x, y, z
lowest: 3.403 eV at (0, 0, 0.5) in spin 1, (Ge s 44%, F p 39% and Ge p 13%) → (Np f 94%), f = 0.0022, 0.0051, 0.0000
no single one among the 20 lowest at each point (from at most the 11 highest filled bands to at most the 7 lowest empty ones) has f ≥ 0.05

First and highest prominent peaks of the mean ε₂ below 13 eV
7.10 eV: 2.22, F p → Np f 25% and F p → Np d 12%
8.74 eV: 2.06, F p → Np f 34% and F p → Np d 17%
11.16 eV: 2.24, F p → Np d 39% and F p → Ge p 14%

Colour of daylight after 10 µm (CIELAB)
L* 100, a* 0, b* 0

Values (± is the change between k-meshes, and at least the last digit)
Gap in r²SCAN+rVV10+U (eV): 3.39
Mean electronic permittivity: 2.65 ± 0.01
Most that the missing bands could add to it, by the sum rule: 0.63
Mean permittivity with no shift: 2.65
Mean index at 589 nm: 1.657 ± 0.001
Birefringence at 589 nm without local fields: 0.049 ± 0.001
Abbe number: 29 ± 1
Energy at which absorption first reaches 1 per µm (eV): 3.66 ± 0.07
Absorption 0.5 eV above the least direct gap (1/µm): 1.5 ± 0.1



Wall time and hardware
r²SCAN+rVV10+U, self-consistent (for the spectrum; the 2 passes that it took to settle the electrons), in VASP at 600 eV, 37 atoms of F2-1 (P1), 8 k-points, 217 bands: 9109 s on 16 CPU cores (AMD EPYC)
r²SCAN+rVV10+U, dielectric function at the held density (for the spectrum), in VASP at 600 eV, 37 atoms of F2-1 (P1), 8 k-points, 352 bands: 690 s on 16 CPU cores (AMD EPYC)
r²SCAN+rVV10+U, dielectric function at the held density (for the spectrum), in VASP at 600 eV, 37 atoms of F2-1 (P1), 14 k-points, 352 bands: 1093 s on 16 CPU cores (AMD EPYC)
r²SCAN+rVV10+U, dipoles at single k-points at the held density (for the spectrum), in VASP at 600 eV, 37 atoms of F2-1 (P1), 4 k-points, 240 bands: 394 s on 16 CPU cores (AMD EPYC)
r²SCAN+U, self-consistent (for the spin–orbit change), in VASP at 500 eV, 37 atoms of F2-1 (P1), 8 k-points, 217 bands: 1032 s on 16 CPU cores (AMD EPYC)
r²SCAN+U, continued with the band edges' points (for the spin–orbit change), in VASP at 500 eV, 37 atoms of F2-1 (P1), 8 k-points, 217 bands: 241 s on 16 CPU cores (AMD EPYC)
Rough PBE+U steps, only to start the orbitals of spinors (for the spin–orbit change), in VASP at 500 eV, 37 atoms of F2-1 (P1), 8 k-points, 434 bands: 1117 s on 16 CPU cores (AMD EPYC)
r²SCAN+U with spin–orbit coupling, self-consistent (for the spin–orbit change), in VASP at 500 eV, 37 atoms of F2-1 (P1), 8 k-points, 434 bands: 1746 s on 16 CPU cores (AMD EPYC)
r²SCAN+U with spin–orbit coupling, continued with the band edges' points (for the spin–orbit change), in VASP at 500 eV, 37 atoms of F2-1 (P1), 8 k-points, 434 bands: 597 s on 16 CPU cores (AMD EPYC)

Further known sources of error: the limited number of empty bands.
